# Optical properties: AgB3PbF12, polymorph S14

The nominal charges in AgB3PbF12 are Ag +1, B +3, Pb +2 and F -1.

Optical properties of AgB3PbF12 in polymorph S14
Structure: S14 (P21), 34 atoms
Method: independent electrons in r²SCAN+rVV10, shifted by 1.61 eV to HSE06's gap
Left out: excitons, local fields (not in the ±; a field response has them), transitions that need a phonon, spin–orbit coupling in the spectrum, bands over 28 eV up


VASP, static dielectric tensor before the shift
     E(ev)        X           Y           Z          XY          YZ          ZX
    0.000000    2.185640    2.189189    2.182757    0.008441   -0.000107   -0.000017

VASP, HSE06's levels at the band edges (eV)
 k-point     3 :       0.0000    0.5000    0.0000
  band No.  band energies     occupation
    127      -0.9306      2.00000
    128      -0.8352      2.00000
    129       5.4558      0.00000
    130       5.7174      0.00000

Direct transitions in r²SCAN+rVV10, with oscillator strengths f along x, y, z
lowest: 4.682 eV at (0, 0.5, 0), (Ag d 85% and F p 14%) → (Pb p 39%, F p 22%, Ag s 22% and F s 12%), f = 0.0001, 0.0001, 0.0000
no single one among the 20 lowest at each point (from at most the 11 highest filled bands to at most the 7 lowest empty ones) has f ≥ 0.05

First and highest prominent peaks of the mean ε₂ below 16 eV
8.04 eV: 0.15, Ag d → Pb p 61% and Ag d → F p 15%
9.92 eV: 2.65, F p → Pb p 47% and F p → F p 16%
10.36 eV: 3.32, F p → Pb p 52% and F p → F p 14%

Highest prominent peak of the loss function below 25 eV
23.9 eV: 0.68
at the end of that range it is higher, 0.86, so that peak isn't the main loss
the last 2 eV aren't reliable (no local fields, and the bands are running out); highest peak before them, 11.9 eV: 0.47

Colour of daylight after 10 µm (CIELAB)
after the shift: L* 100, a* 0, b* 0
with no shift: L* 100, a* 0, b* 0

Values (± is the change between k-meshes, and at least the last digit)
Gap in r²SCAN+rVV10 (eV): 4.68
Gap in HSE06 (eV): 6.29 ± 0.01
Least direct gap after the shift (eV): 6.29 ± 0.01
Gap in HSE06 with r²SCAN's spin–orbit change (eV): 5.66 ± 0.01
Mean electronic permittivity after the shift: 2.06 ± 0.01
Most that the missing bands could add to it, by the sum rule: 0.66
Mean permittivity with no shift: 2.19
Mean index at 589 nm: 1.443 ± 0.001
Birefringence at 589 nm without local fields: 0.005 ± 0.001
Abbe number: 73 ± 1
Energy at which absorption first reaches 1 per µm (eV): 6.80 ± 0.03
Absorption 0.5 eV above the least direct gap (1/µm): 1.0 ± 0.1
Exciton's radius in the hydrogen model (Å): 0.4 (under the model's least radius, 8; binding: no value)



Wall time and hardware
Rough PBE steps, only to start the orbitals (for the spectrum), in VASP at 600 eV, 34 atoms of S14 (P21), 26 k-points, 160 bands: 95 s on 60 CPU cores (AMD EPYC)
r²SCAN+rVV10, self-consistent (for the spectrum), in VASP at 600 eV, 34 atoms of S14 (P21), 26 k-points, 160 bands: 141 s on 60 CPU cores (AMD EPYC)
r²SCAN+rVV10, dielectric function at the held density (for the spectrum), in VASP at 600 eV, 34 atoms of S14 (P21), 10 k-points, 260 bands: 97 s on 60 CPU cores (AMD EPYC)
r²SCAN+rVV10, dielectric function at the held density (for the spectrum), in VASP at 600 eV, 34 atoms of S14 (P21), 26 k-points, 260 bands: 232 s on 60 CPU cores (AMD EPYC)
r²SCAN+rVV10, dipoles at single k-points at the held density (for the spectrum), in VASP at 600 eV, 34 atoms of S14 (P21), 2 k-points, 180 bands: 44 s on 60 CPU cores (AMD EPYC)
Rough PBE steps, only to start the orbitals (for HSE06's gap), in VASP at 500 eV, 34 atoms of S14 (P21), 8 k-points, 165 bands: 32 s on 60 CPU cores (Intel(R) Xeon(R) Processor)
r²SCAN, self-consistent (for HSE06's gap), in VASP at 500 eV, 34 atoms of S14 (P21), 8 k-points, 165 bands: 42 s on 60 CPU cores (Intel(R) Xeon(R) Processor)
r²SCAN, continued with the band edges' points (for HSE06's gap), in VASP at 500 eV, 34 atoms of S14 (P21), 8 k-points, 165 bands: 48 s on 60 CPU cores (Intel(R) Xeon(R) Processor)
HSE06, self-consistent from converged r²SCAN orbitals (for HSE06's gap), in VASP at 500 eV, 34 atoms of S14 (P21), 8 k-points, 150 bands: 609 s on 60 CPU cores (Intel(R) Xeon(R) Processor)
Rough PBE steps, only to start the orbitals (for the error bar of HSE06's gap), in VASP at 500 eV, 34 atoms of S14 (P21), 4 k-points, 165 bands: 9 s on 60 CPU cores (AMD EPYC)
r²SCAN, self-consistent (for the error bar of HSE06's gap), in VASP at 500 eV, 34 atoms of S14 (P21), 4 k-points, 165 bands: 14 s on 60 CPU cores (AMD EPYC)
r²SCAN, continued with the band edges' points (for the error bar of HSE06's gap), in VASP at 500 eV, 34 atoms of S14 (P21), 4 k-points, 165 bands: 18 s on 60 CPU cores (AMD EPYC)
HSE06, self-consistent from converged r²SCAN orbitals (for the error bar of HSE06's gap), in VASP at 500 eV, 34 atoms of S14 (P21), 4 k-points, 150 bands: 112 s on 60 CPU cores (AMD EPYC)
Rough PBE steps, only to start the orbitals (for the spin–orbit change), in VASP at 500 eV, 34 atoms of S14 (P21), 8 k-points, 165 bands: 15 s on 60 CPU cores (AMD EPYC)
r²SCAN, self-consistent (for the spin–orbit change), in VASP at 500 eV, 34 atoms of S14 (P21), 8 k-points, 165 bands: 21 s on 60 CPU cores (AMD EPYC)
r²SCAN, continued with the band edges' points (for the spin–orbit change), in VASP at 500 eV, 34 atoms of S14 (P21), 8 k-points, 165 bands: 23 s on 60 CPU cores (AMD EPYC)
Rough PBE steps, only to start the orbitals of spinors (for the spin–orbit change), in VASP at 500 eV, 34 atoms of S14 (P21), 8 k-points, 330 bands: 68 s on 60 CPU cores (AMD EPYC)
r²SCAN with spin–orbit coupling, self-consistent (for the spin–orbit change), in VASP at 500 eV, 34 atoms of S14 (P21), 8 k-points, 330 bands: 103 s on 60 CPU cores (AMD EPYC)
r²SCAN with spin–orbit coupling, continued with the band edges' points (for the spin–orbit change), in VASP at 500 eV, 34 atoms of S14 (P21), 8 k-points, 330 bands: 97 s on 60 CPU cores (AMD EPYC)

Further known sources of error: the limited number of empty bands.
